# Excerpts of the DFT runs: YScAl16Hg2O28

Calculated with VASP (r²SCAN+rVV10).

The nominal charges in YScAl16Hg2O28 are Y +3, Sc +3, Al +3, Hg +1 and O -2.

VASP, the last line of OSZICAR for every state that had DFT:
polymorph F2, state F2-1, 48 atoms: 1 F= -.55064910E+03 E0= -.55064910E+03  d E =-.833247E-31
    E0 / atoms = -550.64910 / 48 = -11.47186 eV
polymorph F1, state F1-1, 48 atoms: 1 F= -.55062195E+03 E0= -.55062195E+03  d E =-.514026E-18
    E0 / atoms = -550.62195 / 48 = -11.47129 eV
polymorph F2, state F2-2, 48 atoms: 1 F= -.55053552E+03 E0= -.55053552E+03  d E =-.800865E-17
    E0 / atoms = -550.53552 / 48 = -11.46949 eV
polymorph F3, state F3-1, 48 atoms: 1 F= -.55043780E+03 E0= -.55043780E+03  d E =-.187409-105
    E0 / atoms = -550.43780 / 48 = -11.46745 eV
polymorph S17, state S17, 48 atoms: 1 F= -.55042265E+03 E0= -.55042265E+03  d E =-.389715E-22
    E0 / atoms = -550.42265 / 48 = -11.46714 eV
polymorph S13, state S13, 48 atoms: 1 F= -.55027456E+03 E0= -.55027456E+03  d E =-.938038E-29
    E0 / atoms = -550.27456 / 48 = -11.46405 eV
polymorph S5, state S5, 48 atoms: 1 F= -.55026110E+03 E0= -.55026110E+03  d E =-.344760E-27
    E0 / atoms = -550.26110 / 48 = -11.46377 eV
polymorph S15, state S15, 48 atoms: 1 F= -.55022107E+03 E0= -.55022107E+03  d E =-.494451E-23
    E0 / atoms = -550.22107 / 48 = -11.46294 eV
polymorph S18, state S18, 48 atoms: 1 F= -.55019599E+03 E0= -.55019599E+03  d E =-.713640E-23
    E0 / atoms = -550.19599 / 48 = -11.46242 eV
polymorph S29, state S29, 48 atoms: 1 F= -.55009352E+03 E0= -.55009352E+03  d E =-.879542E-48
    E0 / atoms = -550.09352 / 48 = -11.46028 eV
polymorph S33, state S33, 48 atoms: 1 F= -.55008647E+03 E0= -.55008647E+03  d E =-.209929E-14
    E0 / atoms = -550.08647 / 48 = -11.46013 eV
polymorph S666, state S666, 48 atoms: 1 F= -.54840535E+03 E0= -.54840535E+03  d E =-.587897E-34
    E0 / atoms = -548.40535 / 48 = -11.42511 eV
polymorph F1, state F1-SQS, 48 atoms: 1 F= -.54659998E+03 E0= -.54659998E+03  d E =-.438106E-17
    E0 / atoms = -546.59998 / 48 = -11.38750 eV

VASP's OSZICAR for state F2-1:
       N       E                     dE             d eps       ncg     rms          rms(c)
DAV:   1    -0.550764963482E+03   -0.55076E+03   -0.10364E+01 10760   0.164E+01    0.590E+00
DAV:   2    -0.550665288137E+03    0.99675E-01   -0.64892E-01 13528   0.487E+00    0.535E+00
DAV:   3    -0.550650794209E+03    0.14494E-01   -0.11384E-01 13688   0.166E+00    0.289E+00
DAV:   4    -0.550650645721E+03    0.14849E-03   -0.25300E-02 13480   0.999E-01    0.743E-01
DAV:   5    -0.550649123927E+03    0.15218E-02   -0.69428E-03 13072   0.438E-01    0.224E-01
DAV:   6    -0.550649138841E+03   -0.14914E-04   -0.91646E-04 10520   0.166E-01    0.152E-01
DAV:   7    -0.550649100072E+03    0.38769E-04   -0.15746E-04 11328   0.947E-02    0.327E-02
DAV:   8    -0.550649095187E+03    0.48850E-05   -0.15391E-05  6264   0.348E-02
   1 F= -.55064910E+03 E0= -.55064910E+03  d E =-.833247E-31

VASP's OUTCAR for state F2-1, positions and forces, with the atoms in the order O O O O O O O O O O O O O O O O O O O O O O O O O O O O Al Al Al Al Al Al Al Al Al Al Al Al Al Al Al Al Sc Y Hg Hg:
 POSITION                                       TOTAL-FORCE (eV/Angst)
 -----------------------------------------------------------------------------------
      2.12668      1.11792      8.30094         0.000054      0.001059     -0.003348
     -0.61926      6.00685      5.56672        -0.005687     -0.002963      0.005802
      0.95495      5.76262      0.93570        -0.000280     -0.001457     -0.000917
     -0.74590      6.00430      2.80988        -0.000642     -0.000890      0.002179
      0.70496      5.76643      8.19363        -0.002514     -0.000102     -0.004698
      5.97237      3.38403      2.73510         0.000715      0.001242      0.001422
      5.41442      4.87649      0.63920         0.001614     -0.000779     -0.001803
      4.14938     -0.76299      8.17055         0.000380      0.001987     -0.003474
      2.69876      3.85078      8.24038        -0.001805     -0.000958     -0.006557
      2.83023      3.95342      1.04524         0.000885      0.000891     -0.002422
      2.14041      1.07918      5.16876         0.002688     -0.007495      0.008325
      3.38138      6.65309      0.80451        -0.000130      0.001318     -0.003911
      1.17083      4.19138      2.95200        -0.000029     -0.000051      0.001410
      0.33409      2.94160      0.81262         0.000382      0.000955     -0.000169
      5.28567      4.81413      7.70937         0.001391      0.000162     -0.002100
     -0.77657      2.91638      5.56877         0.003558      0.000628      0.003632
      4.82399      2.26697      0.79355        -0.001928      0.000485     -0.001053
      3.30113      2.41356      3.14242        -0.000984     -0.000747      0.000892
      4.64459      2.08363      7.70923        -0.000188     -0.002185     -0.001312
      0.65116      1.40760      2.81010        -0.000713     -0.000892      0.001611
      2.17630      1.27103      0.80525         0.000972      0.000955     -0.002246
      0.14347      2.95169      8.18174         0.000193     -0.000147     -0.004099
      4.70960      0.26039      5.47192         0.011239      0.017629      0.001148
      6.79402      0.12428      0.86610        -0.000349      0.000295     -0.001709
      5.39512      0.66091      3.04710         0.000796     -0.002213      0.000327
     -0.49580      0.31704      7.57329        -0.000402     -0.001832     -0.001311
      3.92006      5.17143      2.97297        -0.000226     -0.000312     -0.001014
      2.73827     -0.38463      3.03571         0.004181      0.001645     -0.003609
     -0.73077      6.06153      7.29934        -0.000278     -0.000614      0.000318
      2.64918     -0.37566      9.27088         0.000269      0.000620      0.003525
     -0.25598      4.52819      1.56491         0.000396     -0.000992     -0.001240
      4.28656      3.55099      2.19379        -0.001001     -0.001095      0.000501
      1.11457      4.22932      9.01290        -0.000224     -0.000771     -0.000007
      3.90293      5.08504      8.93500         0.000241      0.002315      0.003105
      1.80369      2.63152      2.11747         0.000099     -0.002986     -0.005482
      6.31761      1.76108      1.75279         0.000087     -0.000306     -0.000667
      3.31899      2.31877      8.95274         0.002169     -0.002139      0.003035
     -1.30299      3.21086      7.23230        -0.002657     -0.001673      0.003700
      3.63596      0.84357      3.99071        -0.001390     -0.000975     -0.007232
      1.29842     -0.05450      1.82942         0.002618      0.000649      0.000917
      4.92164      0.44118      7.21337        -0.002783      0.001439      0.000326
      0.42791      1.29221      8.87572        -0.000435      0.000528      0.004317
      4.80896      6.48561      2.12722        -0.000787     -0.000147      0.000497
      2.31224      5.46831      2.23467        -0.000294      0.003007      0.001098
     -0.36467      4.48012      4.31246        -0.001478      0.001918     -0.002992
     -0.09221      0.72717      4.78237        -0.001207     -0.000007      0.001290
      2.58657      5.60121      5.67306        -0.009153     -0.005397      0.003116
      2.23988      3.05770      5.77345         0.002642      0.000401      0.010881
 -----------------------------------------------------------------------------------
    total drift:                                0.000128     -0.001449     -0.007067
